# Optical properties: K2Ca2Ge3F18, polymorph S49

The nominal charges in K2Ca2Ge3F18 are K +1, Ca +2, Ge +4 and F -1.

Optical properties of K2Ca2Ge3F18 in polymorph S49
Structure: S49 (C2), 50 atoms
Method: independent electrons in r²SCAN+rVV10, shifted by 1.57 eV to HSE06's gap
Left out: excitons, local fields (not in the ±; a field response has them), transitions that need a phonon, spin–orbit coupling in the spectrum, bands over 28 eV up
Not converged: absorption just above the edge, and so its onset


VASP, diagonal of the static dielectric tensor before the shift (principal values and birefringence use the whole tensor)
     E(ev)        X           Y           Z
    0.000000    1.962445    1.958031    1.942729

VASP, HSE06's levels at the band edges (eV)
 k-point     7 :       0.0000    0.5000    0.5000
  band No.  band energies     occupation
    205      -2.9226      2.00000
    206      -2.8369      2.00000
    207       6.3894      0.00000
    208       6.5009      0.00000
 k-point     1 :       0.0000    0.0000    0.0000
  band No.  band energies     occupation
    205      -2.9098      2.00000
    206      -2.8534      2.00000
    207       5.6834      0.00000
    208       6.8953      0.00000

Direct transitions in r²SCAN+rVV10, with oscillator strengths f along x, y, z
lowest: 6.961 eV at Γ, (F p 99%) → (Ge s 38%, F p 21%, F s 17%, K s 12% and Ca s 11%), f = 0.0083, 0.0027, 0.0046
lowest with f ≥ 0.05: 7.014 eV at Γ, (F p 99%) → (Ge s 38%, F p 21%, F s 17%, K s 12% and Ca s 11%), f = 0.0238, 0.0529, 0.0000

First and highest prominent peaks of the mean ε₂ below 19 eV
10.72 eV: 1.07, F p → Ge s 43% and F p → F p 33%
13.64 eV: 2.50, F p → Ca d 34% and F p → Ge s 19%

Colour of daylight after 10 µm (CIELAB)
after the shift: L* 100, a* 0, b* 0
with no shift: L* 100, a* 0, b* 0

Values (± is the change between k-meshes, and at least the last digit)
Gap in r²SCAN+rVV10 (eV): 6.95
Gap in HSE06 (eV): 8.52 ± 0.02
Least direct gap after the shift (eV): 8.53 ± 0.02
Mean electronic permittivity after the shift: 1.86 ± 0.01
Most that the missing bands could add to it, by the sum rule: 0.62
Mean permittivity with no shift: 1.95
Mean index at 589 nm: 1.371 ± 0.001
Birefringence at 589 nm without local fields: 0.008 ± 0.001
Abbe number: 97 ± 1
Energy at which absorption first reaches 1 per µm (eV): 8.87 ± 0.04
Absorption 0.5 eV above the least direct gap (1/µm): 1.4 ± 0.3
Exciton's radius in the hydrogen model (Å): 1.5 (under the model's least radius, 8; binding: no value)



Wall time and hardware
Rough PBE steps, only to start the orbitals (for the spectrum), in VASP at 600 eV, 50 atoms of S49 (C2), 8 k-points, 252 bands: 506 s on 16 CPU cores (Intel(R) Xeon(R) Processor @ 2.80GHz)
r²SCAN+rVV10, self-consistent (for the spectrum), in VASP at 600 eV, 50 atoms of S49 (C2), 8 k-points, 252 bands: 895 s on 16 CPU cores (Intel(R) Xeon(R) Processor @ 2.80GHz)
r²SCAN+rVV10, dielectric function at the held density (for the spectrum), in VASP at 600 eV, 50 atoms of S49 (C2), 8 k-points, 416 bands: 688 s on 16 CPU cores (Intel(R) Xeon(R) Processor @ 2.80GHz)
r²SCAN+rVV10, dielectric function at the held density (for the spectrum), in VASP at 600 eV, 50 atoms of S49 (C2), 14 k-points, 416 bands: 1150 s on 16 CPU cores (Intel(R) Xeon(R) Processor @ 2.80GHz)
r²SCAN+rVV10, dipoles at single k-points at the held density (for the spectrum), in VASP at 600 eV, 50 atoms of S49 (C2), 2 k-points, 272 bands: 313 s on 16 CPU cores (Intel(R) Xeon(R) Processor @ 2.80GHz)
Rough PBE steps, only to start the orbitals (for HSE06's gap), in VASP at 500 eV, 50 atoms of S49 (C2), 8 k-points, 251 bands: 171 s on 16 CPU cores (AMD EPYC)
r²SCAN, self-consistent (for HSE06's gap), in VASP at 500 eV, 50 atoms of S49 (C2), 8 k-points, 251 bands: 280 s on 16 CPU cores (AMD EPYC)
r²SCAN, continued with the band edges' points (for HSE06's gap), in VASP at 500 eV, 50 atoms of S49 (C2), 9 k-points, 252 bands: 330 s on 16 CPU cores (AMD EPYC)
HSE06, self-consistent from converged r²SCAN orbitals (for HSE06's gap), in VASP at 500 eV, 50 atoms of S49 (C2), 9 k-points, 216 bands: 6146 s on 16 CPU cores (AMD EPYC)
Rough PBE steps, only to start the orbitals (for the error bar of HSE06's gap), in VASP at 500 eV, 50 atoms of S49 (C2), 1 k-point, 252 bands: 38 s on 16 CPU cores (AMD EPYC)
r²SCAN, self-consistent (for the error bar of HSE06's gap), in VASP at 500 eV, 50 atoms of S49 (C2), 1 k-point, 252 bands: 64 s on 16 CPU cores (AMD EPYC)
r²SCAN, continued with the band edges' points (for the error bar of HSE06's gap), in VASP at 500 eV, 50 atoms of S49 (C2), 2 k-points, 252 bands: 115 s on 16 CPU cores (AMD EPYC)
HSE06, self-consistent from converged r²SCAN orbitals (for the error bar of HSE06's gap), in VASP at 500 eV, 50 atoms of S49 (C2), 2 k-points, 216 bands: 264 s on 16 CPU cores (AMD EPYC)

Further known sources of error: the limited number of empty bands.
